# Inelastic neutron scattering: MnVFeCl8, polymorph S30

The nominal charges in MnVFeCl8 are Mn +2, V +4, Fe +2 and Cl -1.

Inelastic neutron scattering of polymorph S30: peaks of a powder's coherent one-phonon spectrum at 20 K, from the learned potential's phonons, averaged over Q from 2 to 10 1/Å
A peak is a bin, 0.61 meV wide, that stands over three combined standard errors above the dip between it and any higher one. The search starts after the first bin that lies wholly above 0.1 THz, and at most the ten highest are listed.
| Energy (meV) | THz | S (fm² per meV and atom) | Standard error of S over ten batches of directions |
| --- | --- | --- | --- |
| 6.4 | 1.55 | 0.5840 | ±0.0265 |
| 10.1 | 2.43 | 0.3137 | ±0.0101 |
| 11.9 | 2.88 | 0.4586 | ±0.0090 |
| 15.0 | 3.62 | 0.2994 | ±0.0055 |
| 17.4 | 4.21 | 0.3401 | ±0.0069 |
| 18.6 | 4.50 | 0.2361 | ±0.0063 |
| 20.4 | 4.94 | 0.3465 | ±0.0064 |
| 21.7 | 5.24 | 0.2516 | ±0.0037 |
| 24.7 | 5.98 | 0.2456 | ±0.0047 |
| 28.4 | 6.86 | 0.2228 | ±0.0047 |

Limits and warnings
The bars cover the sampling alone. Incoherent scattering, absorption, scattering by several phonons and the modes' widths are left out, as is which Q and E an instrument can reach.
For Mn in S30 41% of the rms force isn't harmonic at 600 K, so that element's motion is rough from there.
No separate long-range electric term is added to the phonons, so the splitting of longitudinal from transverse optical modes is missing at Γ and rough near it.
The potential has no spins, and magnetic scattering is left out.

Wall time and hardware
The phonons, the pair distributions and the neutron spectra together, in the learned potential, for S30 (44 atoms in the cell): 45 s on one H100 and 20 CPU cores, both shared with up to five other calculations.
